# A search for the first reaction for S1: CaNi5Sn3

Its self-consistent runs, the preliminary ones and those for corrections included. Energies and band edges depend on the cutoff and k-points, and different programs and functionals share no zero
| Program | Functional | Cutoff (eV) | Cell | Å³/atom | k-points | Energy (eV) | Pressure (GPa) | Largest force (eV/Å) |
| --- | --- | --- | --- | --- | --- | --- | --- | --- |
| VASP | r2scan+rvv10 (spin) | 500 | Ca2Sn2 | 30.425 | 16 | −75.04416 |  | 0.0323 |
| VASP | r2scan+rvv10 | 600 | Ca2Sn2 | 29.888 | 18 | −75.06948 | −0.022 | 0.0124 |
| VASP | r2scan+rvv10 | 600 | Ca2Sn2 | 29.888 | 161 | −75.07661 | 0.008 | 0.0119 |
| VASP | r2scan+rvv10 (spin) | 500 | Ni12Sn8 | 14.870 | 10 | −347.39675 |  | 0.0632 |
| VASP | r2scan+rvv10 (spin) | 600 | Ni12Sn8 | 14.697 | 10 | −347.74503 | −0.058 | 0.0074 |
| VASP | r2scan+rvv10 | 500 | Ni12Sn8 | 14.697 | 24 | −347.37203 |  | 0.0500 |
| VASP | r2scan+rvv10 (spin) | 500 | Ni12Sn8 | 14.697 | 24 | −347.37202 |  | 0.0490 |
| VASP | r2scan+rvv10 (spin) | 500 | Ni12Sn8 | 14.697 | 24 | −347.37202 |  | 0.0489 |
| VASP | r2scan+rvv10 (spin) | 600 | Ni12Sn8 | 14.697 | 40 | −347.75356 | −0.021 | 0.0400 |
| VASP | r2scan+rvv10 (spin) | 600 | Ni12Sn8 | 14.697 | 40 | −347.75356 | −0.040 | 0.0398 |
| VASP | r2scan+rvv10 (spin) | 500 | Ca2Ni8Sn4 | 16.272 | 6 | −223.82450 |  | 0.0944 |
| VASP | r2scan+rvv10 | 600 | Ca2Ni8Sn4 | 16.051 | 9 | −224.19470 | 0.091 | 0.0124 |
| VASP | r2scan+rvv10 (spin) | 500 | Ca2Ni8Sn4 | 16.051 | 18 | −223.87950 |  | 0.0560 |
| VASP | r2scan+rvv10 | 500 | Ca2Ni8Sn4 | 16.051 | 18 | −223.87949 |  | 0.0526 |
| VASP | r2scan+rvv10 | 600 | Ca2Ni8Sn4 | 16.051 | 30 | −224.16965 | 0.117 | 0.0433 |
| VASP | r2scan+rvv10 (spin) | 500 | Ca4H8 | 11.866 | 12 | −82.35192 |  | 0.0374 |
| VASP | r2scan+rvv10 | 600 | Ca4H8 | 11.652 | 10 | −82.40991 | 0.017 | 0.0057 |
| VASP | r2scan+rvv10 | 600 | Ca4H8 | 11.652 | 36 | −82.40979 | −0.109 | 0.0057 |
| VASP | r2scan+rvv10 (spin) | 500 | H2Ca2Sn1 | 19.057 | 12 | −58.01842 |  | 0.2614 |
| VASP | r2scan+rvv10 (spin) | 600 | H2Ca2Sn1 | 18.741 | 14 | −58.23921 | −0.001 | 0.0006 |
| VASP | r2scan+rvv10 (spin) | 600 | H2Ca2Sn1 | 18.741 | 14 | −58.23921 | −0.006 | 0.0011 |
| VASP | r2scan+rvv10 | 600 | H2Ca2Sn1 | 18.741 | 60 | −58.16749 | −0.062 | 0.0020 |
| VASP | r2scan+rvv10 (spin) | 500 | Ca1Ni1H3 | 8.754 | 10 | −36.81579 |  | 0.0000 |
| VASP | r2scan+rvv10 (spin) | 600 | Ca1Ni1H3 | 8.498 | 19 | −36.96074 | −0.015 | 0.0000 |
| VASP | r2scan+rvv10 (spin) | 600 | Ca1Ni1H3 | 8.495 | 19 | −36.96063 | 0.072 | 0.0000 |
| VASP | r2scan+rvv10 | 500 | Ca1Ni1H3 | 8.498 | 35 | −36.90822 |  | 0.0000 |
| VASP | r2scan+rvv10 (spin) | 500 | Ca1Ni1H3 | 8.498 | 35 | −36.90908 |  | 0.0000 |
| VASP | r2scan+rvv10 (spin) | 500 | Ca1Ni1H3 | 8.498 | 35 | −36.90909 |  | 0.0000 |
| VASP | r2scan+rvv10 (spin) | 500 | Ca2Ni2H6 | 8.498 | 20 | −73.88464 |  | 0.0000 |
| VASP | r2scan+rvv10 (spin) | 500 | Ca1Ni1H3 | 8.498 | 40 | −36.94064 |  | 0.0000 |
| VASP | r2scan+rvv10 (spin) | 500 | Ca1Ni1H3 | 8.498 | 40 | −36.94065 |  | 0.0000 |
| VASP | r2scan+rvv10 (spin) | 500 | Ca2Ni2H6 | 8.498 | 56 | −73.86646 |  | 0.0000 |
| VASP | r2scan+rvv10 (spin) | 500 | Ca1Ni1H3 | 8.498 | 44 | −36.93336 |  | 0.0000 |
| VASP | r2scan+rvv10 (spin) | 500 | Ca1Ni1H3 | 8.498 | 44 | −36.93335 |  | 0.0000 |
| VASP | r2scan+rvv10 (spin) | 600 | Ca1Ni1H3 | 8.498 | 55 | −36.98199 | −0.206 | 0.0000 |
| VASP | r2scan+rvv10 (spin) | 600 | Ca1Ni1H3 | 8.498 | 55 | −36.98199 | 0.007 | 0.0000 |
